# More states and competing phases in DFT: Cs6SrCaEuHg2PbCl18

DFT here is VASP in r²SCAN+rVV10.

CsCaCl3, as DFT relaxed it:
Cm; a 7.587, b 7.585, c 5.364, α 90.0, β 90.0, γ 90.0
Cs 2a 0.000 0.000 0.014
Ca 2a 0.500 0.000 0.512
Cl 4b 0.250 0.750 0.512
Cl 2a 0.501 0.000 0.012
Cs has 12 Cl at 3.78–3.80 Å; Ca has 6 Cl at 2.68 Å.

The relaxation of CsCaCl3 on the coarser k-mesh, printed by the script:
step  energy/eV  volume/Å³  force/(eV/Å)  pressure/GPa  cycles
   1  -68.52653    158.391        0.0266        -0.649       8
   2   -68.5351    155.245         0.027        -0.096      11
   3  -68.53662    154.355         0.009         0.069      11

VASP's OSZICAR for CsCaCl3, on the final 5×5×5 k-mesh:
       N       E                     dE             d eps       ncg     rms          rms(c)
DAV:   1    -0.685722292385E+02   -0.68572E+02   -0.15323E+00  2778   0.700E+00    0.231E+00
DAV:   2    -0.685431822007E+02    0.29047E-01   -0.75774E-02  4232   0.237E+00    0.173E+00
DAV:   3    -0.685397892476E+02    0.33930E-02   -0.32607E-02  3428   0.701E-01    0.412E-01
DAV:   4    -0.685395984057E+02    0.19084E-03   -0.24086E-03  4272   0.314E-01    0.299E-01
DAV:   5    -0.685396124638E+02   -0.14058E-04   -0.24323E-04  4346   0.889E-02    0.145E-01
DAV:   6    -0.685395900261E+02    0.22438E-04   -0.77855E-05  3808   0.470E-02    0.250E-02
DAV:   7    -0.685395908222E+02   -0.79613E-06   -0.52348E-06  3706   0.143E-02
   1 F= -.68539591E+02 E0= -.68539591E+02  d E =-.869928E-15

Cs3HgCl5, as DFT relaxed it:
I4/mcm; a 9.036, b 9.036, c 15.178, α 90.0, β 90.0, γ 90.0
Cs 8h 0.846 0.654 0.500
Cs 4a 0.500 0.500 0.250
Hg 4b 0.500 0.000 0.250
Cl 16l 0.656 0.156 0.151
Cl 4c 0.500 0.500 0.500
Cs has 8 or 10 Cl at 3.34–3.79 Å; Hg has 4 Cl at 2.49 Å.

The relaxation of Cs3HgCl5 on the coarser k-mesh, printed by the script:
step   energy/eV  volume/Å³  force/(eV/Å)  pressure/GPa  cycles
   1  -345.55144    647.457        0.0394        -0.531       9
   2  -345.58793    634.589        0.0384        -0.276      11
   3  -345.61975    622.887        0.0061         0.005      11
   4  -345.62112    620.809        0.0062        -0.018       9
   5  -345.62006     617.56        0.0059         0.135      13
   6  -345.62092    619.706        0.0027         0.075      12

VASP's OSZICAR for Cs3HgCl5, on the final 3×3×3 k-mesh:
       N       E                     dE             d eps       ncg     rms          rms(c)
DAV:   1    -0.345655620405E+03   -0.34566E+03   -0.44822E+00  1704   0.112E+01    0.463E+00
DAV:   2    -0.345623000653E+03    0.32620E-01   -0.18570E-01  2104   0.376E+00    0.295E+00
DAV:   3    -0.345622938784E+03    0.61869E-04   -0.11056E-01  1976   0.201E+00    0.103E+00
DAV:   4    -0.345621084843E+03    0.18539E-02   -0.15595E-02  2000   0.998E-01    0.786E-01
DAV:   5    -0.345621387634E+03   -0.30279E-03   -0.49016E-03  2000   0.374E-01    0.268E-01
DAV:   6    -0.345621274664E+03    0.11297E-03   -0.63827E-04  2024   0.224E-01    0.132E-01
DAV:   7    -0.345621299344E+03   -0.24680E-04   -0.19955E-04  1920   0.627E-02    0.140E-01
DAV:   8    -0.345621301115E+03   -0.17712E-05   -0.10633E-05  1160   0.281E-02
   1 F= -.34562130E+03 E0= -.34562130E+03  d E =-.728555E-12

Cs2HgCl4, as DFT relaxed it:
P21/c; a 7.327, b 9.798, c 15.213, α 90.0, β 118.0, γ 90.0
Cs 4e 0.627 0.611 0.394
Cs 4e 0.055 0.491 0.823
Hg 4e 0.330 0.710 0.073
Cl 4e 0.319 0.460 0.082
Cl 4e 0.122 0.835 0.912
Cl 4e 0.681 0.816 0.131
Cl 4e 0.229 0.805 0.198
Cs has 8 Cl at 3.39–3.87 Å; Hg has 4 Cl at 2.46–2.52 Å.

The relaxation of Cs2HgCl4 on the coarser k-mesh, printed by the script:
step   energy/eV  volume/Å³  force/(eV/Å)  pressure/GPa  cycles
   1   -544.4637   1008.641        0.0751        -0.568       9
   2  -544.51701    988.588        0.0745        -0.337      12
   3  -544.55168      972.8        0.0329        -0.098      12
   4  -544.55727     964.73        0.0229         0.072      11

VASP's OSZICAR for Cs2HgCl4, on the final 3×3×2 k-mesh:
       N       E                     dE             d eps       ncg     rms          rms(c)
DAV:   1    -0.544586155180E+03   -0.54459E+03   -0.62394E+00  3044   0.105E+01    0.537E+00
DAV:   2    -0.544576266042E+03    0.98891E-02   -0.27152E-01  4000   0.258E+00    0.348E+00
DAV:   3    -0.544575915665E+03    0.35038E-03   -0.81006E-02  3868   0.130E+00    0.883E-01
DAV:   4    -0.544575373055E+03    0.54261E-03   -0.10660E-02  4088   0.717E-01    0.683E-01
DAV:   5    -0.544575820088E+03   -0.44703E-03   -0.33555E-03  3904   0.225E-01    0.250E-01
DAV:   6    -0.544575616075E+03    0.20401E-03   -0.96126E-04  4016   0.248E-01    0.924E-02
DAV:   7    -0.544575675955E+03   -0.59880E-04   -0.31852E-04  3608   0.497E-02    0.144E-01
DAV:   8    -0.544575669252E+03    0.67038E-05   -0.38252E-05  2880   0.453E-02
   1 F= -.54457567E+03 E0= -.54457567E+03  d E =-.237897E-37

Cs4Ca3Cl10, as DFT relaxed it:
I4/mmm; a 5.355, b 5.355, c 38.443, α 90.0, β 90.0, γ 90.0
Cs 4e 0.000 0.000 0.569
Cs 4e 0.500 0.500 0.799
Ca 4e 0.500 0.500 0.640
Ca 2a 0.000 0.000 0.000
Cl 8g 0.500 0.000 0.638
Cl 4e 0.500 0.500 0.570
Cl 4e 0.500 0.500 0.710
Cl 4c 0.000 0.500 0.000
Cs has 9 or 12 Cl at 3.40–3.80 Å; Ca has 6 Cl at 2.68–2.71 Å.

The relaxation of Cs4Ca3Cl10 on the coarser k-mesh, printed by the script:
step   energy/eV  volume/Å³  force/(eV/Å)  pressure/GPa  cycles
   1  -242.20357    566.499        0.0288         -0.57      11
   2  -242.23275    555.244        0.0223        -0.114      11
   3  -242.23543    551.146        0.0089         0.023      10

VASP's OSZICAR for Cs4Ca3Cl10, on the final 5×5×2 k-mesh:
       N       E                     dE             d eps       ncg     rms          rms(c)
DAV:   1    -0.242360545511E+03   -0.24236E+03   -0.48279E+00  4760   0.112E+01    0.474E+00
DAV:   2    -0.242273765184E+03    0.86780E-01   -0.36043E-01  5192   0.399E+00    0.227E+00
DAV:   3    -0.242243316788E+03    0.30448E-01   -0.10366E-01  4760   0.134E+00    0.148E+00
DAV:   4    -0.242241519772E+03    0.17970E-02   -0.20500E-02  5680   0.709E-01    0.588E-01
DAV:   5    -0.242241256282E+03    0.26349E-03   -0.29100E-03  5336   0.233E-01    0.192E-01
DAV:   6    -0.242241205341E+03    0.50941E-04   -0.36081E-04  5008   0.102E-01    0.122E-01
DAV:   7    -0.242241178615E+03    0.26726E-04   -0.12422E-04  4464   0.503E-02    0.293E-02
DAV:   8    -0.242241172453E+03    0.61617E-05   -0.43345E-05  4248   0.257E-02    0.248E-02
DAV:   9    -0.242241168576E+03    0.38773E-05   -0.62513E-06  3096   0.168E-02
   1 F= -.24224117E+03 E0= -.24224117E+03  d E =-.157234E-31

Cs3Ca2Cl7, as DFT relaxed it:
I4/mmm; a 5.349, b 5.349, c 27.743, α 90.0, β 90.0, γ 90.0
Cs 4e 0.500 0.500 0.817
Cs 2b 0.500 0.500 0.000
Ca 4e 0.500 0.500 0.598
Cl 8g 0.000 0.500 0.595
Cl 4e 0.500 0.500 0.695
Cl 2a 0.000 0.000 0.000
Cs has 9 or 12 Cl at 3.40–3.80 Å; Ca has 6 Cl at 2.68–2.71 Å.

The relaxation of Cs3Ca2Cl7 on the coarser k-mesh, printed by the script:
step   energy/eV  volume/Å³  force/(eV/Å)  pressure/GPa  cycles
   1  -173.67197    408.164        0.0183        -0.548      12
   2  -173.69232    400.054        0.0141        -0.119      10
   3  -173.69386    396.898        0.0065         0.057      11

VASP's OSZICAR for Cs3Ca2Cl7, on the final 5×5×2 k-mesh:
       N       E                     dE             d eps       ncg     rms          rms(c)
DAV:   1    -0.173819383377E+03   -0.17382E+03   -0.35710E+00  3536   0.114E+01    0.418E+00
DAV:   2    -0.173728572865E+03    0.90811E-01   -0.31918E-01  3704   0.385E+00    0.188E+00
DAV:   3    -0.173700086266E+03    0.28487E-01   -0.10746E-01  3456   0.153E+00    0.121E+00
DAV:   4    -0.173698639530E+03    0.14467E-02   -0.17526E-02  3752   0.774E-01    0.441E-01
DAV:   5    -0.173697933023E+03    0.70651E-03   -0.45062E-03  3808   0.351E-01    0.133E-01
DAV:   6    -0.173697803706E+03    0.12932E-03   -0.79752E-04  3440   0.166E-01    0.962E-02
DAV:   7    -0.173697692114E+03    0.11159E-03   -0.32460E-04  3352   0.931E-02    0.320E-02
DAV:   8    -0.173697687446E+03    0.46677E-05   -0.10427E-04  3208   0.417E-02    0.207E-02
DAV:   9    -0.173697680608E+03    0.68380E-05   -0.93461E-06  2688   0.246E-02    0.108E-02
DAV:  10    -0.173697674684E+03    0.59239E-05   -0.24938E-05  3232   0.338E-02    0.760E-03
DAV:  11    -0.173697676530E+03   -0.18457E-05   -0.19898E-05  2816   0.191E-02
   1 F= -.17369768E+03 E0= -.17369768E+03  d E =-.406344E-29

Cs4PbCl6, as DFT relaxed it:
R-3c; a 13.034, b 13.034, c 16.580, α 90.0, β 90.0, γ 120.0
Cs 6a 0.333 0.667 0.917
Cs 18e 0.374 0.374 0.250
Pb 6b 0.333 0.667 0.167
Cl 36f 0.499 0.860 0.065
Cs has 6 or 8 Cl at 3.41–3.63 Å; Pb has 6 Cl at 2.89 Å.

The relaxation of Cs4PbCl6 on the coarser k-mesh, printed by the script:
step   energy/eV  volume/Å³  force/(eV/Å)  pressure/GPa  cycles
   1  -436.12406    841.995        0.0207         -0.44      10
   2  -436.16079    825.265         0.021        -0.148      11
   3  -436.17119    813.102        0.0077         0.061      10

VASP's OSZICAR for Cs4PbCl6, on the final 3×3×3 k-mesh:
       N       E                     dE             d eps       ncg     rms          rms(c)
DAV:   1    -0.436196269268E+03   -0.43620E+03   -0.42154E+00  1712   0.904E+00    0.418E+00
DAV:   2    -0.436180076272E+03    0.16193E-01   -0.26828E-01  2408   0.271E+00    0.319E+00
DAV:   3    -0.436170829036E+03    0.92472E-02   -0.41078E-02  2184   0.822E-01    0.160E+00
DAV:   4    -0.436171368782E+03   -0.53975E-03   -0.14435E-02  2464   0.468E-01    0.255E-01
DAV:   5    -0.436171380395E+03   -0.11613E-04   -0.11499E-03  2200   0.143E-01    0.876E-02
DAV:   6    -0.436171421771E+03   -0.41376E-04   -0.18309E-04  2288   0.585E-02    0.198E-02
DAV:   7    -0.436171434902E+03   -0.13130E-04   -0.12611E-05  1416   0.139E-02    0.896E-03
DAV:   8    -0.436171438200E+03   -0.32982E-05   -0.36547E-06  1128   0.125E-02
   1 F= -.43617144E+03 E0= -.43617144E+03  d E =-.647393E-44

Cs2CaCl4, as DFT relaxed it:
I4/mmm; a 5.327, b 5.327, c 17.146, α 90.0, β 90.0, γ 90.0
Cs 4e 0.500 0.500 0.857
Ca 2a 0.000 0.000 0.000
Cl 4e 0.500 0.500 0.658
Cl 4c 0.500 0.000 0.000
Cs has 9 Cl at 3.40–3.78 Å; Ca has 6 Cl at 2.66–2.72 Å.

The relaxation of Cs2CaCl4 on the coarser k-mesh, printed by the script:
step   energy/eV  volume/Å³  force/(eV/Å)  pressure/GPa  cycles
   1  -105.12292    250.005        0.0141        -0.489       9
   2  -105.13372    245.038        0.0107        -0.095      11
   3  -105.13444    243.262        0.0037         0.052      10

VASP's OSZICAR for Cs2CaCl4, on the final 5×5×3 k-mesh:
       N       E                     dE             d eps       ncg     rms          rms(c)
DAV:   1    -0.105157568693E+03   -0.10516E+03   -0.18253E+00  2134   0.761E+00    0.253E+00
DAV:   2    -0.105138342531E+03    0.19226E-01   -0.88882E-02  3322   0.265E+00    0.194E+00
DAV:   3    -0.105134780009E+03    0.35625E-02   -0.22763E-02  2552   0.594E-01    0.694E-01
DAV:   4    -0.105134727625E+03    0.52384E-04   -0.23408E-03  3444   0.330E-01    0.254E-01
DAV:   5    -0.105134641016E+03    0.86609E-04   -0.28303E-04  3092   0.848E-02    0.993E-02
DAV:   6    -0.105134617565E+03    0.23451E-04   -0.46561E-05  3046   0.390E-02    0.239E-02
DAV:   7    -0.105134614163E+03    0.34020E-05   -0.14958E-05  2630   0.204E-02    0.696E-03
DAV:   8    -0.105134613593E+03    0.57018E-06   -0.10061E-05  2576   0.166E-02
   1 F= -.10513461E+03 E0= -.10513461E+03  d E =-.181663E-30
